# A search for the first decomposition for F3-1: Mn3VSb3O13

Its self-consistent runs, the preliminary ones and those for corrections included. Energies and band edges depend on the cutoff and k-points, and different programs and functionals share no zero
| Program | Functional | Cutoff (eV) | Cell | Å³/atom | k-points | Energy (eV) | Pressure (GPa) | Largest force (eV/Å) |
| --- | --- | --- | --- | --- | --- | --- | --- | --- |
| VASP | r2scan+rvv10 (spin) | 500 | Sb8O12 | 16.799 | 8 | −300.57748 |  | 0.0782 |
| VASP | r2scan+rvv10 | 600 | Sb8O12 | 16.336 | 6 | −300.61835 | 0.066 | 0.0153 |
| VASP | r2scan+rvv10 | 600 | Sb8O12 | 16.336 | 18 | −300.62714 | 0.069 | 0.0147 |
| VASP | r2scan+rvv10 (spin) | 500 | Mn1Sb1O4 | 11.385 | 20 | −75.43772 |  | 0.0082 |
| VASP | r2scan+rvv10 (spin) | 600 | Mn1Sb1O4 | 11.268 | 20 | −75.45444 | 0.085 | 0.0106 |
| VASP | r2scan+rvv10 (spin) | 600 | Mn1Sb1O4 | 11.268 | 76 | −75.45512 | 0.079 | 0.0096 |
| VASP | r2scan+rvv10 (spin) | 500 | Mn2Sb2O8 | 11.268 | 20 | −150.98537 |  | 0.0903 |
| VASP | r2scan+rvv10 (spin) | 500 | Mn1Sb1O4 | 11.268 | 33 | −75.44542 |  | 0.0258 |
| VASP | r2scan+rvv10 (spin) | 500 | Mn2Sb2O8 | 11.268 | 18 | −151.00180 |  | 0.0720 |
| VASP | r2scan+rvv10 (spin) | 500 | Mn2Sb2O8 | 11.268 | 24 | −151.01637 |  | 0.0949 |
| VASP | r2scan+rvv10 (spin) | 500 | Mn2Sb2O8 | 11.268 | 23 | −150.90159 |  | 0.0298 |
| VASP | r2scan+rvv10 (spin) | 600 | Mn2Sb2O8 | 11.268 | 48 | −151.03919 | −0.415 | 0.1113 |
| VASP | r2scan+rvv10 (spin) | 500 | Mn2V2O7 | 12.432 | 14 | −131.02337 |  | 0.3138 |
| VASP | r2scan+rvv10 (spin) | 600 | Mn2V2O7 | 12.250 | 14 | −131.12688 | 0.186 | 0.0120 |
| VASP | r2scan+rvv10 (spin) | 600 | Mn2V2O7 | 12.250 | 60 | −131.12570 | 0.052 | 0.0187 |
| VASP | r2scan+rvv10 (spin) | 500 | Mn2V2O7 | 12.250 | 24 | −131.06689 |  | 0.0190 |
| VASP | r2scan+rvv10 (spin) | 500 | Mn2V2O7 | 12.250 | 24 | −131.06689 |  | 0.0192 |
| VASP | r2scan+rvv10 (spin) | 500 | Mn2V2O7 | 12.250 | 24 | −131.00932 |  | 0.2142 |
| VASP | r2scan+rvv10 (spin) | 500 | Mn4V4O14 | 12.250 | 14 | −262.10076 |  | 0.1362 |
| VASP | r2scan+rvv10 (spin) | 500 | Mn2V2O7 | 12.250 | 28 | −131.06632 |  | 0.0201 |
| VASP | r2scan+rvv10 (spin) | 500 | Mn4V4O14 | 12.250 | 15 | −262.13388 |  | 0.0775 |
| VASP | r2scan+rvv10 (spin) | 500 | Mn4V4O14 | 12.250 | 28 | −262.04773 |  | 0.2030 |
| VASP | r2scan+rvv10 (spin) | 500 | Mn2V2O7 | 12.250 | 34 | −131.06693 |  | 0.0201 |
| VASP | r2scan+rvv10 (spin) | 600 | Mn2V2O7 | 12.250 | 46 | −131.12564 | 0.057 | 0.0187 |
| VASP | r2scan+rvv10 (spin) | 500 | Mn16O24 | 10.415 | 4 | −453.12808 |  | 4.1524 |
| VASP | r2scan+rvv10 (spin) | 600 | Mn16O24 | 10.373 | 4 | −480.54114 | −0.032 | 0.0268 |
| VASP | r2scan+rvv10 (spin) | 500 | Mn16O24 | 10.373 | 7 | −478.94513 |  | 0.3859 |
| VASP | r2scan+rvv10 (spin) | 500 | Mn16O24 | 10.373 | 7 | −480.37060 |  | 0.0351 |
| VASP | r2scan+rvv10 (spin) | 500 | Mn16O24 | 10.373 | 14 | −479.34909 |  | 0.3764 |
| VASP | r2scan+rvv10 (spin) | 600 | Mn16O24 | 10.337 | 10 | −479.95910 | 0.029 | 0.0285 |
| VASP | r2scan+rvv10 (spin) | 600 | Mn16O24 | 10.373 | 11 | −480.52869 | −0.046 | 0.0258 |
| VASP | r2scan+rvv10 (spin) | 600 | Mn16O24 | 10.337 | 21 | −479.95961 | 0.055 | 0.0287 |
| VASP | r2scan+rvv10 (spin) | 500 | Sb4O8 | 12.907 | 13 | −166.10136 |  | 0.0462 |
| VASP | r2scan+rvv10 | 600 | Sb4O8 | 12.715 | 12 | −166.12668 | −0.070 | 0.0112 |
| VASP | r2scan+rvv10 | 600 | Sb4O8 | 12.715 | 42 | −166.12363 | −0.074 | 0.0109 |
| VASP | r2scan+rvv10 (spin) | 500 | Mn2Sb2O8 | 10.915 | 9 | −150.97818 |  | 0.1347 |
| VASP | r2scan+rvv10 (spin) | 600 | Mn2Sb2O8 | 10.947 | 13 | −150.99201 | −0.103 | 0.0242 |
| VASP | r2scan+rvv10 (spin) | 500 | Mn2Sb2O8 | 10.947 | 18 | −150.56889 |  | 1.1502 |
| VASP | r2scan+rvv10 (spin) | 500 | Mn2Sb2O8 | 10.947 | 18 | −150.99429 |  | 0.0436 |
| VASP | r2scan+rvv10 (spin) | 500 | Mn4Sb4O16 | 10.947 | 18 | −301.52379 |  | 0.6060 |
| VASP | r2scan+rvv10 (spin) | 500 | Mn2Sb2O8 | 10.947 | 17 | −150.99310 |  | 0.0351 |
| VASP | r2scan+rvv10 (spin) | 600 | Mn2Sb2O8 | 10.815 | 13 | −150.86780 | 0.138 | 0.0282 |
| VASP | r2scan+rvv10 (spin) | 600 | Mn2Sb2O8 | 10.815 | 27 | −150.86870 | 0.131 | 0.0281 |
| VASP | r2scan+rvv10 (spin) | 600 | Mn2Sb2O8 | 10.947 | 40 | −151.00157 | −0.144 | 0.0221 |
| VASP | r2scan+rvv10 (spin) | 500 | V2Sb2O8 | 11.020 | 9 | −154.03402 |  | 0.2259 |
| VASP | r2scan+rvv10 (spin) | 600 | V2Sb2O8 | 10.955 | 13 | −154.05924 | 0.035 | 0.0255 |
| VASP | r2scan+rvv10 | 500 | V2Sb2O8 | 10.955 | 18 | −151.66959 |  | 0.8579 |
| VASP | r2scan+rvv10 (spin) | 500 | V2Sb2O8 | 10.955 | 18 | −154.03901 |  | 0.0237 |
| VASP | r2scan+rvv10 (spin) | 500 | V2Sb2O8 | 10.955 | 18 | −153.95929 |  | 0.1865 |
| VASP | r2scan+rvv10 (spin) | 500 | V4Sb4O16 | 10.955 | 18 | −307.96822 |  | 0.2200 |
| VASP | r2scan+rvv10 (spin) | 500 | V2Sb2O8 | 10.955 | 17 | −154.04298 |  | 0.0250 |
| VASP | r2scan+rvv10 (spin) | 600 | V2Sb2O8 | 10.955 | 40 | −154.05947 | −0.041 | 0.0223 |
| VASP | r2scan+rvv10 (spin) | 500 | Sb8O12 | 18.829 | 3 | −300.31482 |  | 0.0093 |
| VASP | r2scan+rvv10 | 600 | Sb8O12 | 17.179 | 3 | −300.48151 | −0.012 | 0.0021 |
| VASP | r2scan+rvv10 | 600 | Sb8O12 | 17.179 | 8 | −300.53162 | −0.084 | 0.0151 |
| VASP | r2scan+rvv10 (spin) | 500 | Mn6O8 | 11.164 | 8 | −171.78652 |  | 0.0314 |
| VASP | r2scan+rvv10 (spin) | 600 | Mn6O8 | 11.203 | 8 | −171.84265 | −0.045 | 0.0087 |
| VASP | r2scan+rvv10 (spin) | 600 | Mn6O8 | 11.203 | 21 | −171.84259 | −0.047 | 0.0091 |
| VASP | r2scan+rvv10 (spin) | 500 | Mn6O8 | 11.203 | 12 | −172.09350 |  | 0.2446 |
| VASP | r2scan+rvv10 (spin) | 500 | Mn6O8 | 11.203 | 12 | −171.79116 |  | 0.0199 |
| VASP | r2scan+rvv10 (spin) | 500 | Mn6O8 | 11.203 | 12 | −172.18138 |  | 0.1292 |
| VASP | r2scan+rvv10 (spin) | 500 | Mn6O8 | 11.203 | 18 | −172.27671 |  | 0.2018 |
| VASP | r2scan+rvv10 (spin) | 600 | Mn6O8 | 11.007 | 8 | −172.36960 | 0.029 | 0.0121 |
| VASP | r2scan+rvv10 (spin) | 500 | V4Sb2O12 | 10.528 | 9 | −224.87856 |  | 0.2092 |
| VASP | r2scan+rvv10 (spin) | 600 | V4Sb2O12 | 10.492 | 12 | −224.97390 | −0.068 | 0.0259 |
| VASP | r2scan+rvv10 | 500 | V4Sb2O12 | 10.492 | 15 | −221.99302 |  | 0.6676 |
| VASP | r2scan+rvv10 (spin) | 500 | V4Sb2O12 | 10.492 | 15 | −224.90141 |  | 0.0548 |
| VASP | r2scan+rvv10 (spin) | 500 | V4Sb2O12 | 10.492 | 15 | −224.71188 |  | 0.3414 |
| VASP | r2scan+rvv10 (spin) | 500 | V4Sb2O12 | 10.492 | 15 | −224.87965 |  | 0.2499 |
| VASP | r2scan+rvv10 (spin) | 500 | V8Sb4O24 | 10.492 | 14 | −449.60828 |  | 0.1719 |
| VASP | r2scan+rvv10 (spin) | 600 | V4Sb2O12 | 10.489 | 12 | −224.96831 | 0.025 | 0.0093 |
| VASP | r2scan+rvv10 (spin) | 600 | V4Sb2O12 | 10.489 | 32 | −224.97182 | −0.031 | 0.0118 |
